# Band alignment by G₀W₀ for S1: Ga2Sb5F21

Its self-consistent runs, the preliminary ones and those for corrections included. Energies and band edges depend on the cutoff and k-points, and different programs and functionals share no zero. A gap that is reported also takes in k-points off these meshes
| Program | Functional | Cutoff (eV) | Cell | Å³/atom | k-points | Energy (eV) | Band edges on its mesh (eV) | Pressure (GPa) | Largest force (eV/Å) |
| --- | --- | --- | --- | --- | --- | --- | --- | --- | --- |
| Our DFT code | r2scan+rvv10 | 500 | Ga2Sb5F21 | 14.413 | 12 | −57072.73809 | 3.2319 8.2509 | −0.653 | 0.1456 |
| Our DFT code | r2scan+rvv10 | 500 | Ga2Sb5F21 | 14.413 | 35 | −57072.73816 | 3.2553 8.2179 | −0.652 | 0.1457 |
| Our DFT code | r2scan+rvv10 | 500 | Ga2Sb5F21 | 14.413 | 12 | −57072.73809 | 3.2319 8.2509 |  |  |
| Our DFT code | r2scan+rvv10 | 500 | F63Sb15Ga6 | 22.731 | 6 | −171213.38459 | −0.3967 2.1609 | −1.019 | 3.6252 |
| Our DFT code | r2scan+rvv10 | 500 | Ga2Sb5F21 | 14.413 | 16 | −57072.73813 | 3.2276 8.2179 | −0.653 | 0.1457 |
| Our DFT code | r2scan+rvv10 | 500 | F42Sb10Ga4 | 26.890 | 6 | −114142.90520 | −2.1630 2.4709 | −0.243 | 0.5868 |
| Our DFT code | r2scan+rvv10 | 500 | F42Sb10Ga4 | 26.890 | 6 | −114142.90535 | −2.2269 2.4708 | −0.243 | 0.5868 |
| Our DFT code | r2scan+rvv10 | 500 | F42Ga4Sb10 | 26.356 | 6 | −114140.88004 | −2.0558 2.5639 | −0.154 | 0.4058 |
| Our DFT code | r2scan+rvv10 | 500 | F42Ga4Sb10 | 26.356 | 6 | −114140.87980 | −2.0848 2.5638 | −0.154 | 0.4058 |
| Our DFT code | r2scan+rvv10 | 500 | F63Sb15Ga6 | 27.116 | 6 | −171212.05508 |  | −0.874 | 2.3455 |
| Our DFT code | r2scan+rvv10 | 500 | Ga2Sb5F21 | 14.413 | 22 | −57072.73819 | 3.2289 8.1685 | −0.653 | 0.1457 |
| Our DFT code | r2scan+rvv10 | 500 | F63Sb15Ga6 | 27.116 | 26 | −171212.08108 |  | −0.871 | 2.3008 |
| Our DFT code | r2scan+rvv10 | 500 | Ga2Sb5F21 | 14.413 | 266 | −57072.73814 | 3.2604 8.1752 | −0.652 | 0.1457 |
| Our DFT code | r2scan+rvv10 | 500 | F63Ga6Sb15 | 24.283 | 6 | −171210.85889 |  | −0.873 | 3.4527 |
| Our DFT code | r2scan+rvv10 | 500 | F63Ga6Sb15 | 24.283 | 31 | −171210.88265 |  | −0.869 | 3.3852 |
| Our DFT code | r2scan+rvv10 | 500 | Ga2Sb5F21 | 14.413 | 302 | −57072.73814 | 3.2604 8.1685 | −0.652 | 0.1457 |
| Our DFT code | r2scan+rvv10 | 500 | F63Sb15Ga6 | 22.731 | 6 | −171215.71715 | −1.0482 3.6373 | −0.247 | 0.1872 |
| Our DFT code | r2scan+rvv10 | 500 | F63Sb15Ga6 | 22.731 | 6 | −171215.71725 | −1.1128 3.6373 | −0.247 | 0.1872 |
| Our DFT code | r2scan+rvv10 | 500 | Ga2Sb5F21 | 14.413 | 9 | −57072.73815 | 3.2319 8.3020 | −0.653 | 0.1456 |
| VASP | r2scan+rvv10 | 600 | Ga2Sb5F21 | 14.413 | 12 | −280.16119 |  | −0.158 | 0.0128 |

Further known sources of error: the limited number of empty bands.
